# Thermoelectric transport: Li2Cr2AsBr5, polymorph S8

The nominal charges in Li2Cr2AsBr5 are Li +1, Cr +3, As -3 and Br -1.

Seebeck coefficient from the bands alone at 300 K, by net doping, for S8 with a gap of 0.05 eV, across which heat excites carriers that cancel in it, in μV/K (VASP, r²SCAN+U without spin–orbit coupling; BoltzTraP2; ± is the largest change with a tenth of the k-points left out)
| State | Carriers | 10¹⁸ per cm³ | 10¹⁹ | 10²⁰ | 10¹⁹, with the rate following the density of states |
| --- | --- | --- | --- | --- | --- |
| S8 | holes (too heavy for band transport) | +95 | +97.4 ± 1.9 | +105 | +73 |
| S8 | electrons (too heavy for band transport) | +94 | +91.5 ± 2.0 | +51 | +67 |

Spins
U − J is 2.1 eV on Cr d, as fixed by matching HSE06's moment in this compound. In the run that relaxed it, with no Hubbard term, the cell was a metal. The moments were started parallel, as in the lowest of the calculated orders, with a net 48 μB, and the cell ended with 46.0. That state is kept at every temperature. That parts the two spins' edges by 547 meV for holes and 767 meV for electrons. Once heat disorders the moments both spins would count alike, which can double a band's effective density of states and add up to (k/e) ln 2 to the size of its Seebeck coefficient.

No power factor or zT
Neither is given for holes and electrons, since their scattering wasn't calculated.
